# A search for hops corrected by DFT for CrCl3: Cr2SnCl10

Its self-consistent runs. VASP's pressures are less well converged than its energies
| Program | Functional | Cutoff (eV) | Cell | Å³/atom | k-points | Energy (eV) | Pressure (GPa) | Largest force (eV/Å) |
| --- | --- | --- | --- | --- | --- | --- | --- | --- |
| VASP | r2scan+rvv10 (spin, charge +1) | 600 | Cr16Cl47 | 22.429 | 1 | −634.59577 | −1.169 | 0.7757 |
| VASP | r2scan+rvv10 (spin, charge +1) | 600 | Cr16Cl47 | 22.429 | 1 | −634.59871 | −0.797 | 0.9488 |
| VASP | r2scan+rvv10 (spin, charge +1) | 600 | Cr16Cl47 | 22.429 | 1 | −634.67693 | −0.919 | 0.0959 |
| VASP | r2scan+rvv10 (spin, charge +1) | 600 | Cr16Cl47 | 22.429 | 1 | −633.58499 | −0.210 | 0.8136 |
| VASP | r2scan+rvv10 (spin, charge +1) | 600 | Cr16Cl47 | 22.429 | 1 | −633.59038 | −0.027 | 1.0571 |
| VASP | r2scan+rvv10 (spin, charge +1) | 600 | Cr16Cl47 | 22.429 | 1 | −633.67933 | −0.150 | 0.1308 |
| VASP | r2scan+rvv10 (spin, charge +1) | 600 | Cr16Cl47 | 22.429 | 1 | −633.72590 | −0.159 | 0.1349 |
| VASP | r2scan+rvv10 (spin, charge +1) | 600 | Cr16Cl47 | 22.429 | 1 | −633.70749 | −0.264 | 0.7626 |
| VASP | r2scan+rvv10 (spin, charge +1) | 600 | Cr16Cl47 | 22.429 | 1 | −633.71383 | −0.106 | 0.8934 |
| VASP | r2scan+rvv10 (spin, charge +1) | 600 | Cr16Cl47 | 22.429 | 1 | −633.77616 | −0.217 | 0.0966 |
| VASP | r2scan+rvv10 (spin, charge +1) | 600 | Cr16Cl47 | 22.429 | 1 | −633.87823 | −0.273 | 0.0986 |
| VASP | r2scan+rvv10 (spin, charge +1) | 600 | Cr16Cl47 | 22.429 | 1 | −633.66744 | −0.972 | 0.2923 |
| VASP | r2scan+rvv10 (spin, charge +1) | 600 | Cr16Cl47 | 22.429 | 1 | −633.69269 | −0.772 | 0.1092 |
| VASP | r2scan+rvv10 (spin, charge +1) | 600 | Cr16Cl47 | 22.429 | 1 | −633.49544 | −0.449 | 0.5580 |
| VASP | r2scan+rvv10 (spin, charge +1) | 600 | Cr16Cl47 | 22.429 | 1 | −633.55810 | −0.370 | 0.7006 |
| VASP | r2scan+rvv10 (spin, charge +1) | 600 | Cr16Cl47 | 22.429 | 1 | −633.54590 | −0.206 | 0.3337 |
| VASP | r2scan+rvv10 (spin, charge +1) | 600 | Cr16Cl47 | 22.429 | 1 | −633.62605 | −0.956 | 0.3115 |
| VASP | r2scan+rvv10 (spin, charge +1) | 600 | Cr16Cl47 | 22.429 | 1 | −633.65338 | −0.756 | 0.1049 |
